# Searches of neighbouring compositions: Na8Li7Ga7Cu8Br30

DFT here is VASP in r²SCAN+rVV10. “The potential” is a learned interatomic potential.

GaBr, as DFT relaxed it:
C2/c; a 10.791, b 5.207, c 8.249, α 90.0, β 112.2, γ 90.0
Ga 8f 0.000 0.177 0.100
Br 8f 0.675 0.996 0.588
Ga has 2 Br at 2.56–2.58 Å.

The relaxation of GaBr on the coarser k-mesh, printed by the script:
step   energy/eV  volume/Å³  force/(eV/Å)  pressure/GPa  cycles
   1  -101.21606    211.733        0.0406         0.352      20
   2  -101.21833    215.982        0.0411        -0.136      18
   3  -101.21988    214.562         0.003         0.027      18

VASP's OSZICAR for GaBr, on the final 5×5×3 k-mesh:
       N       E                     dE             d eps       ncg     rms          rms(c)
DAV:   1    -0.101193685011E+03   -0.10119E+03   -0.15737E+00  3104   0.845E+00    0.204E+00
DAV:   2    -0.101208509710E+03   -0.14825E-01   -0.40727E-01  4584   0.338E+00    0.541E+00
DAV:   3    -0.101210224402E+03   -0.17147E-02   -0.16783E-02  4000   0.669E-01    0.629E+00
DAV:   4    -0.101217994623E+03   -0.77702E-02   -0.43200E-02  4456   0.105E+00    0.419E+00
DAV:   5    -0.101221039963E+03   -0.30453E-02   -0.15385E-02  4728   0.428E-01    0.356E+00
DAV:   6    -0.101221122618E+03   -0.82656E-04   -0.76718E-04  4504   0.106E-01    0.334E+00
DAV:   7    -0.101219172130E+03    0.19505E-02   -0.19686E-03  4712   0.301E-01    0.978E-01
DAV:   8    -0.101219613483E+03   -0.44135E-03   -0.10494E-04  3496   0.688E-02    0.125E+00
DAV:   9    -0.101218128035E+03    0.14854E-02   -0.50809E-04  4792   0.210E-01    0.110E+00
DAV:  10    -0.101218502207E+03   -0.37417E-03   -0.10649E-04  4464   0.880E-02    0.328E-01
DAV:  11    -0.101218653336E+03   -0.15113E-03   -0.20052E-05  3664   0.249E-02    0.759E-02
DAV:  12    -0.101218601218E+03    0.52118E-04   -0.32958E-06  2448   0.274E-02    0.157E-01
DAV:  13    -0.101218677440E+03   -0.76222E-04   -0.15891E-06  2432   0.121E-02    0.409E-02
DAV:  14    -0.101218686747E+03   -0.93066E-05   -0.54408E-07  2032   0.662E-03    0.295E-02
DAV:  15    -0.101218707414E+03   -0.20668E-04   -0.33319E-07  1936   0.667E-03    0.265E-03
DAV:  16    -0.101218704920E+03    0.24943E-05   -0.23828E-07  1832   0.412E-03    0.620E-04
DAV:  17    -0.101218706023E+03   -0.11030E-05   -0.14545E-07  1896   0.260E-03
   1 F= -.10121871E+03 E0= -.10121871E+03  d E =-.780282E-16

GaCuBr3, as DFT relaxed it:
P-1; a 6.500, b 7.877, c 11.087, α 80.4, β 90.0, γ 80.6
Ga 2i 0.883 0.147 0.767
Ga 2i 0.941 0.851 0.733
Cu 2i 0.340 0.130 0.984
Cu 2i 0.394 0.871 0.515
Br 2i 0.281 0.830 0.033
Br 2i 0.703 0.272 0.283
Br 2i 0.788 0.829 0.533
Br 2i 0.812 0.728 0.217
Br 2i 0.664 0.342 0.615
Br 2i 0.205 0.343 0.115
Ga has 3 Br at 2.37–2.47 Å; Cu has 4 Br at 2.43–2.54 Å.

The relaxation of GaCuBr3 on the coarser k-mesh, printed by the script:
step   energy/eV  volume/Å³  force/(eV/Å)  pressure/GPa  cycles
   1  -255.80544    555.914        0.2157        -0.005      20
   2  -255.80979    544.864        0.2209         0.231      13
   3  -255.85664    543.752        0.1283         0.237      14
   4  -255.84841    558.169        0.2187        -0.121      15
   5  -255.85554    559.187        0.0914        -0.148      14
   6  -255.87947    552.742        0.0312        -0.033      15
   7  -255.87783    550.367        0.0812         0.024      14
   8  -255.88183    552.043        0.0126         0.001      13

VASP's OSZICAR for GaCuBr3, on the final 4×3×2 k-mesh:
       N       E                     dE             d eps       ncg     rms          rms(c)
DAV:   1    -0.256080970602E+03   -0.25608E+03   -0.54069E+00  4364   0.125E+01    0.610E+00
DAV:   2    -0.255915292533E+03    0.16568E+00   -0.27387E+00  4200   0.193E+01    0.376E+00
DAV:   3    -0.255874337485E+03    0.40955E-01   -0.54158E-01  5576   0.631E+00    0.361E+00
DAV:   4    -0.255881549107E+03   -0.72116E-02   -0.60388E-02  5084   0.155E+00    0.606E+00
DAV:   5    -0.255883712514E+03   -0.21634E-02   -0.58919E-02  5544   0.176E+00    0.288E+00
DAV:   6    -0.255886135228E+03   -0.24227E-02   -0.25805E-02  5728   0.682E-01    0.298E+00
DAV:   7    -0.255886449392E+03   -0.31416E-03   -0.35007E-03  5552   0.197E-01    0.340E+00
DAV:   8    -0.255886755092E+03   -0.30570E-03   -0.26930E-03  6032   0.240E-01    0.324E+00
DAV:   9    -0.255886420645E+03    0.33445E-03   -0.14502E-03  6288   0.161E-01    0.258E+00
DAV:  10    -0.255886159030E+03    0.26161E-03   -0.25448E-04  5776   0.858E-02    0.231E+00
DAV:  11    -0.255885234673E+03    0.92436E-03   -0.34627E-04  5464   0.903E-02    0.146E+00
DAV:  12    -0.255884198313E+03    0.10364E-02   -0.22954E-04  6160   0.119E-01    0.517E-01
DAV:  13    -0.255884014298E+03    0.18402E-03   -0.10640E-04  5168   0.510E-02    0.337E-01
DAV:  14    -0.255883770026E+03    0.24427E-03   -0.43069E-05  4356   0.330E-02    0.703E-02
DAV:  15    -0.255883663948E+03    0.10608E-03   -0.18749E-05  3180   0.298E-02    0.661E-02
DAV:  16    -0.255883679657E+03   -0.15708E-04   -0.76763E-06  2808   0.145E-02    0.479E-02
DAV:  17    -0.255883693648E+03   -0.13991E-04   -0.33942E-06  2724   0.110E-02    0.312E-02
DAV:  18    -0.255883669567E+03    0.24081E-04   -0.29357E-06  2684   0.756E-03    0.599E-02
DAV:  19    -0.255883675971E+03   -0.64045E-05   -0.16206E-06  2552   0.805E-03    0.543E-02
DAV:  20    -0.255883691903E+03   -0.15932E-04   -0.10310E-06  2548   0.580E-03    0.366E-02
DAV:  21    -0.255883699324E+03   -0.74207E-05   -0.82948E-07  2484   0.520E-03    0.279E-02
DAV:  22    -0.255883704770E+03   -0.54462E-05   -0.66883E-07  2488   0.425E-03
   1 F= -.25588370E+03 E0= -.25588370E+03  d E =-.363844E-13

GaCu2Br3, as DFT relaxed it:
P1; a 5.137, b 6.175, c 9.752, α 84.7, β 75.3, γ 66.7
Ga 0.389 0.676 0.091
Ga 0.365 0.288 0.605
Cu 0.499 0.581 0.669
Cu 0.717 0.538 0.255
Cu 0.557 0.950 0.177
Cu 0.213 0.818 0.347
Br 0.940 0.555 0.458
Br 0.225 0.341 0.094
Br 0.732 0.557 0.854
Br 0.989 0.937 0.988
Br 0.173 0.955 0.597
Br 0.708 0.143 0.341
Ga has 3 Br at 2.44–2.80 Å; Cu has 3 Br at 2.37–2.61 Å; Ga–Cu contacts of 2.36 Å; Cu–Cu contacts of 2.44–2.46 Å.

The relaxation of GaCu2Br3 on the coarser k-mesh, printed by the script:
step   energy/eV  volume/Å³  force/(eV/Å)  pressure/GPa  cycles
   1  -147.72946    275.221        0.4768         -0.29      30
   2  -147.72158    269.748        0.4917         0.376      18
   3  -147.76246    273.885        0.0288           0.3      14
   4  -147.76222    275.557        0.0102        -0.145      15
   5  -147.76269    274.863        0.0049        -0.041      17

VASP's OSZICAR for GaCu2Br3, on the final 5×4×3 k-mesh:
       N       E                     dE             d eps       ncg     rms          rms(c)
DAV:   1    -0.148474276847E+03   -0.14847E+03   -0.66431E+00  7084   0.342E+01    0.986E+00
DAV:   2    -0.147882876285E+03    0.59140E+00   -0.61397E+00  6020   0.483E+01    0.560E+00
DAV:   3    -0.147735682202E+03    0.14719E+00   -0.10619E+00  6512   0.178E+01    0.216E+00
DAV:   4    -0.147755615945E+03   -0.19934E-01   -0.22732E-01  7068   0.390E+00    0.226E+00
DAV:   5    -0.147759548422E+03   -0.39325E-02   -0.38087E-02  8152   0.101E+00    0.329E+00
DAV:   6    -0.147760048229E+03   -0.49981E-03   -0.40672E-03  8072   0.111E+00    0.312E+00
DAV:   7    -0.147761290881E+03   -0.12427E-02   -0.10412E-02  7080   0.127E+00    0.286E+00
DAV:   8    -0.147761716876E+03   -0.42599E-03   -0.33253E-03  7400   0.726E-01    0.278E+00
DAV:   9    -0.147761893990E+03   -0.17711E-03   -0.13370E-03  8912   0.181E-01    0.291E+00
DAV:  10    -0.147761989028E+03   -0.95038E-04   -0.10712E-04  6892   0.517E-02    0.287E+00
DAV:  11    -0.147762321205E+03   -0.33218E-03   -0.58433E-04  9424   0.137E-01    0.265E+00
DAV:  12    -0.147762426893E+03   -0.10569E-03   -0.82633E-05  8132   0.566E-02    0.257E+00
DAV:  13    -0.147762337699E+03    0.89194E-04   -0.15666E-05  5856   0.271E-02    0.267E+00
DAV:  14    -0.147762797617E+03   -0.45992E-03   -0.15777E-03  9368   0.163E-01    0.220E+00
DAV:  15    -0.147762771734E+03    0.25883E-04   -0.62582E-05  6284   0.524E-02    0.231E+00
DAV:  16    -0.147762283583E+03    0.48815E-03   -0.32161E-03  8984   0.287E-01    0.102E+00
DAV:  17    -0.147762367416E+03   -0.83833E-04   -0.14416E-04  5572   0.671E-02    0.113E+00
DAV:  18    -0.147762174042E+03    0.19337E-03   -0.27530E-05  6300   0.417E-02    0.879E-01
DAV:  19    -0.147762089297E+03    0.84746E-04   -0.14468E-05  5996   0.420E-02    0.764E-01
DAV:  20    -0.147761330971E+03    0.75833E-03   -0.21816E-04  8908   0.143E-01    0.522E-01
DAV:  21    -0.147761403511E+03   -0.72541E-04   -0.24610E-05  5912   0.448E-02    0.379E-01
DAV:  22    -0.147761403951E+03   -0.43999E-06   -0.43449E-06  4388   0.173E-02
   1 F= -.14776140E+03 E0= -.14776140E+03  d E =-.951706E-19

GaBr2, as DFT relaxed it:
Pnna; a 7.512, b 9.814, c 9.975, α 90.0, β 90.0, γ 90.0
Ga 4c 0.250 0.000 0.180
Ga 4d 0.644 0.250 0.250
Br 8e 0.338 0.186 0.048
Br 8e 0.002 0.046 0.315
Ga has 4 or 8 Br at 2.34–3.41 Å.

The relaxation of GaBr2 on the coarser k-mesh, printed by the script:
step   energy/eV  volume/Å³  force/(eV/Å)  pressure/GPa  cycles
   1   -316.1906    820.244        0.2068        -0.771      19
   2   -316.2722    803.944        0.2135        -0.687      14
   3  -316.39817    777.872        0.1827        -0.576      10
   4  -316.48128    750.239        0.1211        -0.224      17
   5  -316.50021     738.56        0.0232         -0.01      14
   6  -316.49982    735.446         0.022         0.037      15

VASP's OSZICAR for GaBr2, on the final 3×3×3 k-mesh:
       N       E                     dE             d eps       ncg     rms          rms(c)
DAV:   1    -0.316587913428E+03   -0.31659E+03   -0.54795E+00  2812   0.140E+01    0.605E+00
DAV:   2    -0.316493885582E+03    0.94028E-01   -0.67210E-01  3392   0.776E+00    0.495E+00
DAV:   3    -0.316508247754E+03   -0.14362E-01   -0.12734E-01  3816   0.142E+00    0.461E+00
DAV:   4    -0.316513981073E+03   -0.57333E-02   -0.19614E-01  4344   0.118E+00    0.365E+00
DAV:   5    -0.316512810729E+03    0.11703E-02   -0.32779E-02  3380   0.102E+00    0.445E+00
DAV:   6    -0.316514867831E+03   -0.20571E-02   -0.11747E-02  3144   0.142E+00    0.348E+00
DAV:   7    -0.316515208127E+03   -0.34030E-03   -0.31645E-03  3712   0.129E-01    0.322E+00
DAV:   8    -0.316515228008E+03   -0.19881E-04   -0.46306E-04  4248   0.566E-02    0.312E+00
DAV:   9    -0.316514311417E+03    0.91659E-03   -0.14960E-03  3384   0.870E-02    0.192E+00
DAV:  10    -0.316513416180E+03    0.89524E-03   -0.35990E-05  2392   0.284E-02    0.944E-01
DAV:  11    -0.316512841125E+03    0.57505E-03   -0.99477E-05  2824   0.285E-02    0.147E-01
DAV:  12    -0.316512795302E+03    0.45823E-04   -0.11055E-05  2112   0.169E-02    0.742E-02
DAV:  13    -0.316512834200E+03   -0.38898E-04   -0.46610E-06  1920   0.105E-02    0.852E-02
DAV:  14    -0.316512873127E+03   -0.38926E-04   -0.18576E-06  1752   0.909E-03    0.106E-01
DAV:  15    -0.316512854156E+03    0.18971E-04   -0.14644E-06  1704   0.647E-03    0.699E-02
DAV:  16    -0.316512837040E+03    0.17116E-04   -0.11700E-06  1632   0.670E-03    0.365E-02
DAV:  17    -0.316512826343E+03    0.10697E-04   -0.11441E-06  1584   0.508E-03    0.191E-02
DAV:  18    -0.316512822418E+03    0.39251E-05   -0.89502E-07  1600   0.494E-03
   1 F= -.31651282E+03 E0= -.31651282E+03  d E =-.174513E-13

Ga, as DFT relaxed it:
Cmce; a 4.426, b 7.563, c 4.526, α 90.0, β 90.0, γ 90.0
Ga 8f 0.500 0.845 0.414
Ga has 7 neighbours at 2.48–2.75 Å.

The relaxation of Ga on the coarser k-mesh, printed by the script:
step  energy/eV  volume/Å³  force/(eV/Å)  pressure/GPa  cycles
   1  -43.91429     76.688        0.1062        -0.796      14
   2  -43.91653     75.164        0.1001         0.557      10
   3   -43.9208     75.692        0.0376          0.06      11
   4   -43.9229      75.76          0.01         0.018      10

VASP's OSZICAR for Ga, on the final 9×9×7 k-mesh:
       N       E                     dE             d eps       ncg     rms          rms(c)
DAV:   1    -0.439208175540E+02   -0.43921E+02   -0.16161E+00 12280   0.102E+01    0.648E+00
DAV:   2    -0.439019580670E+02    0.18859E-01   -0.13839E-01 11864   0.530E+00    0.517E+00
DAV:   3    -0.439138539950E+02   -0.11896E-01   -0.66455E-02 12048   0.217E+00    0.347E+00
DAV:   4    -0.439611155400E+02   -0.47262E-01   -0.68849E-02 11216   0.229E+00    0.165E+01
DAV:   5    -0.439122265124E+02    0.48889E-01   -0.34748E-02 11720   0.101E+00    0.320E+00
DAV:   6    -0.439116368234E+02    0.58969E-03   -0.15394E-03  9960   0.174E-01    0.212E+00
DAV:   7    -0.439110920569E+02    0.54477E-03   -0.49591E-05 10832   0.429E-02    0.130E+00
DAV:   8    -0.439107227739E+02    0.36928E-03   -0.10029E-05 10784   0.406E-02    0.674E-01
DAV:   9    -0.439104579134E+02    0.26486E-03   -0.49104E-06  8544   0.153E-02    0.109E-01
DAV:  10    -0.439104217662E+02    0.36147E-04   -0.74129E-07  8208   0.619E-03    0.213E-02
DAV:  11    -0.439104111071E+02    0.10659E-04   -0.76688E-08  7560   0.284E-03    0.477E-03
DAV:  12    -0.439104122813E+02   -0.11742E-05   -0.29084E-08  6184   0.177E-03
   1 F= -.43910412E+02 E0= -.43908278E+02  d E =-.426816E-02

GaCuBr4, as DFT relaxed it:
I-4; a 5.603, b 5.603, c 10.666, α 90.0, β 90.0, γ 90.0
Ga 2d 0.500 0.000 0.250
Cu 2b 0.500 0.500 0.000
Br 8g 0.751 0.238 0.125
Ga has 4 Br at 2.35 Å; Cu has 4 Br at 2.43 Å.

The relaxation of GaCuBr4 on the coarser k-mesh, printed by the script:
step  energy/eV  volume/Å³  force/(eV/Å)  pressure/GPa  cycles
   1  -78.28132    179.529        0.0397        -0.681      19
   2  -78.29578    175.957        0.0407        -0.447      11
   3  -78.31577    168.811        0.0285        -0.095      12
   4  -78.31622    166.645        0.0054         0.081      12
   5  -78.31653    167.409        0.0019         0.006      11

VASP's OSZICAR for GaCuBr4, on the final 5×5×5 k-mesh:
       N       E                     dE             d eps       ncg     rms          rms(c)
DAV:   1    -0.787681657718E+02   -0.78768E+02   -0.45602E+00  2256   0.259E+01    0.765E+00
DAV:   2    -0.783845259699E+02    0.38364E+00   -0.41623E+00  2232   0.495E+01    0.431E+00
DAV:   3    -0.783134315100E+02    0.71094E-01   -0.82080E-01  2280   0.111E+01    0.165E+00
DAV:   4    -0.783172593488E+02   -0.38278E-02   -0.39404E-02  2632   0.173E+00    0.103E+00
DAV:   5    -0.783180036675E+02   -0.74432E-03   -0.15257E-02  2984   0.840E-01    0.103E+00
DAV:   6    -0.783179579752E+02    0.45692E-04   -0.11053E-03  2040   0.216E-01    0.168E+00
DAV:   7    -0.783174144337E+02    0.54354E-03   -0.59369E-04  2592   0.366E-01    0.597E-01
DAV:   8    -0.783170810580E+02    0.33338E-03   -0.20395E-04  2120   0.186E-01    0.860E-02
DAV:   9    -0.783170851534E+02   -0.40954E-05   -0.35880E-05  2680   0.515E-02    0.909E-02
DAV:  10    -0.783170224887E+02    0.62665E-04   -0.12717E-06  1744   0.146E-02    0.155E-02
DAV:  11    -0.783170412406E+02   -0.18752E-04   -0.50383E-07  1624   0.884E-03    0.178E-02
DAV:  12    -0.783170314755E+02    0.97652E-05   -0.26054E-07  1464   0.689E-03    0.294E-03
DAV:  13    -0.783170302415E+02    0.12339E-05   -0.11315E-07  1392   0.406E-03
   1 F= -.78317030E+02 E0= -.78317030E+02  d E =-.816678E-18

GaBr3, as DFT relaxed it:
P21/c; a 8.802, b 5.547, c 10.922, α 90.0, β 107.8, γ 90.0
Ga 4e 0.798 0.999 0.950
Br 4e 0.669 0.251 0.788
Br 4e 0.669 0.746 0.048
Br 4e 0.999 0.227 0.117
Ga has 4 Br at 2.27–2.47 Å.

The relaxation of GaBr3 on the coarser k-mesh, printed by the script:
step   energy/eV  volume/Å³  force/(eV/Å)  pressure/GPa  cycles
   1  -215.11084    569.164        0.2337        -0.574      15
   2  -215.15572    557.854         0.243         -0.49      12
   3  -215.22809    539.008        0.1944        -0.338      12
   4  -215.27837    516.343        0.0931        -0.062      15
   5  -215.28268    504.019        0.0295         0.042      12
   6  -215.28715    506.625        0.0235         0.038      11
   7  -215.28714    508.995        0.0125        -0.027      13
   8  -215.28789    507.712        0.0071         0.003      12

VASP's OSZICAR for GaBr3, on the final 4×3×3 k-mesh:
       N       E                     dE             d eps       ncg     rms          rms(c)
DAV:   1    -0.215343629822E+03   -0.21534E+03   -0.35813E+00  3920   0.140E+01    0.517E+00
DAV:   2    -0.215283002788E+03    0.60627E-01   -0.33544E-01  4120   0.742E+00    0.334E+00
DAV:   3    -0.215293001741E+03   -0.99990E-02   -0.12218E-01  4868   0.216E+00    0.268E+00
DAV:   4    -0.215292050201E+03    0.95154E-03   -0.10188E-02  4248   0.405E-01    0.382E+00
DAV:   5    -0.215290203570E+03    0.18466E-02   -0.21677E-02  4544   0.121E+00    0.138E+00
DAV:   6    -0.215289118416E+03    0.10852E-02   -0.16035E-03  4060   0.155E-01    0.599E-01
DAV:   7    -0.215288866109E+03    0.25231E-03   -0.22557E-04  4784   0.881E-02    0.384E-01
DAV:   8    -0.215288518552E+03    0.34756E-03   -0.63331E-05  3972   0.416E-02    0.599E-02
DAV:   9    -0.215288552730E+03   -0.34177E-04   -0.56688E-06  2804   0.162E-02    0.945E-02
DAV:  10    -0.215288385701E+03    0.16703E-03   -0.38632E-06  2448   0.278E-02    0.510E-02
DAV:  11    -0.215288450357E+03   -0.64656E-04   -0.31228E-06  2416   0.112E-02    0.869E-03
DAV:  12    -0.215288434520E+03    0.15837E-04   -0.89691E-07  2124   0.652E-03    0.386E-03
DAV:  13    -0.215288433692E+03    0.82787E-06   -0.56188E-07  2088   0.731E-03
   1 F= -.21528843E+03 E0= -.21528843E+03  d E =-.412346E-15

Ga4Cu9, as DFT relaxed it:
P-43m; a 8.612, b 8.612, c 8.612, α 90.0, β 90.0, γ 90.0
Ga 4e 0.878 0.878 0.122
Ga 12i 0.466 0.191 0.809
Cu 4e 0.170 0.170 0.830
Cu 4e 0.395 0.395 0.605
Cu 4e 0.674 0.674 0.326
Cu 6f 0.000 0.000 0.356
Cu 6g 0.500 0.500 0.856
Cu 12i 0.970 0.683 0.317
Ga has 9 or 11 neighbours at 2.43–2.79 Å; Cu has 11 to 13 neighbours at 2.43–2.79 Å.

The relaxation of Ga4Cu9 on the coarser k-mesh, printed by the script:
step   energy/eV  volume/Å³  force/(eV/Å)  pressure/GPa  cycles
   1  -561.74374    647.465        0.1237         -2.09      22
   2  -561.84322    637.552        0.0214         0.312      18
   3  -561.84663    638.771        0.0079        -0.093      20

VASP's OSZICAR for Ga4Cu9, on the final 4×4×4 k-mesh:
       N       E                     dE             d eps       ncg     rms          rms(c)
DAV:   1    -0.563804038504E+03   -0.56380E+03   -0.21451E+01  8820   0.240E+01    0.197E+01
DAV:   2    -0.562528814160E+03    0.12752E+01   -0.16828E+01  7740   0.358E+01    0.116E+01
DAV:   3    -0.562118274924E+03    0.41054E+00   -0.45057E+00  7650   0.236E+01    0.603E+00
DAV:   4    -0.562014513354E+03    0.10376E+00   -0.72778E-01  9750   0.103E+01    0.474E+00
DAV:   5    -0.562101002373E+03   -0.86489E-01   -0.73830E-01 12540   0.297E+00    0.558E+00
DAV:   6    -0.562106956571E+03   -0.59542E-02   -0.25367E-01 10005   0.257E+00    0.376E+00
DAV:   7    -0.562093681548E+03    0.13275E-01   -0.10259E-01  9615   0.307E+00    0.205E+00
DAV:   8    -0.562097240066E+03   -0.35585E-02   -0.96578E-02  9390   0.189E+00    0.545E+00
DAV:   9    -0.562102069931E+03   -0.48299E-02   -0.63485E-02 12990   0.588E-01    0.790E+00
DAV:  10    -0.562105680652E+03   -0.36107E-02   -0.19151E-02 13125   0.302E-01    0.657E+00
DAV:  11    -0.562105602136E+03    0.78516E-04   -0.53899E-03 13185   0.147E-01    0.584E+00
DAV:  12    -0.562104233696E+03    0.13684E-02   -0.25606E-03 11880   0.185E-01    0.525E+00
DAV:  13    -0.562103298899E+03    0.93480E-03   -0.88862E-04 12360   0.805E-02    0.472E+00
DAV:  14    -0.562097546916E+03    0.57520E-02   -0.12654E-03 10695   0.252E-01    0.153E+00
DAV:  15    -0.562097835589E+03   -0.28867E-03   -0.90665E-04  8685   0.167E-01    0.169E+00
DAV:  16    -0.562096811060E+03    0.10245E-02   -0.36667E-04  9120   0.783E-02    0.955E-01
DAV:  17    -0.562096894311E+03   -0.83251E-04   -0.91643E-05  8325   0.548E-02    0.103E+00
DAV:  18    -0.562096760781E+03    0.13353E-03   -0.28652E-05  5730   0.403E-02    0.101E+00
DAV:  19    -0.562095791098E+03    0.96968E-03   -0.23880E-04  8850   0.705E-02    0.288E-01
DAV:  20    -0.562095454596E+03    0.33650E-03   -0.14721E-04  9885   0.339E-02    0.698E-02
DAV:  21    -0.562095493915E+03   -0.39320E-04   -0.22479E-05  5730   0.172E-02    0.484E-02
DAV:  22    -0.562095350314E+03    0.14360E-03   -0.12036E-05  5400   0.152E-02    0.148E-01
DAV:  23    -0.562095336675E+03    0.13639E-04   -0.11628E-05  5400   0.146E-02
   1 F= -.56209534E+03 E0= -.56208328E+03  d E =-.241134E-01

Ga7Cu10, as DFT relaxed it:
C2/m; a 12.972, b 11.042, c 6.288, α 90.0, β 91.7, γ 90.0
Ga 8j 0.843 0.729 0.398
Ga 4i 0.034 0.500 0.286
Ga 8j 0.068 0.229 0.201
Ga 4i 0.740 0.500 0.062
Ga 4i 0.666 0.500 0.499
Cu 8j 0.108 0.882 0.849
Cu 8j 0.092 0.381 0.930
Cu 4h 0.000 0.882 0.500
Cu 8j 0.202 0.386 0.285
Cu 4i 0.442 0.500 0.828
Cu 4e 0.750 0.750 0.000
Cu 4i 0.149 0.500 0.611
Ga has 7 to 10 neighbours at 2.39–2.79 Å (uncounted ones from 2.78); Cu has 10 to 12 neighbours at 2.39–2.96 Å.

The relaxation of Ga7Cu10 on the coarser k-mesh, printed by the script:
step   energy/eV  volume/Å³  force/(eV/Å)  pressure/GPa  cycles
   1  -368.92153    456.042        0.0804        -1.509      34
   2  -368.96871      450.1         0.018        -0.042      20

VASP's OSZICAR for Ga7Cu10, on the final 5×4×4 k-mesh:
       N       E                     dE             d eps       ncg     rms          rms(c)
DAV:   1    -0.369502948685E+03   -0.36950E+03   -0.11367E+01 15312   0.164E+01    0.133E+01
DAV:   2    -0.369214087704E+03    0.28886E+00   -0.70269E+00 13688   0.230E+01    0.784E+00
DAV:   3    -0.368994861265E+03    0.21923E+00   -0.16782E+00 15568   0.146E+01    0.493E+00
DAV:   4    -0.369007263040E+03   -0.12402E-01   -0.45772E-01 16160   0.872E+00    0.490E+00
DAV:   5    -0.369030535528E+03   -0.23272E-01   -0.47109E-01 21568   0.312E+00    0.483E+00
DAV:   6    -0.369047053101E+03   -0.16518E-01   -0.18884E-01 24168   0.117E+00    0.533E+00
DAV:   7    -0.369035917291E+03    0.11136E-01   -0.48535E-02 16608   0.268E+00    0.100E+01
DAV:   8    -0.369048559524E+03   -0.12642E-01   -0.83611E-02 19600   0.223E+00    0.403E+00
DAV:   9    -0.369039261075E+03    0.92984E-02   -0.16142E-02 15304   0.161E+00    0.158E+00
DAV:  10    -0.369042426927E+03   -0.31659E-02   -0.14742E-02 21240   0.451E-01    0.796E-01
DAV:  11    -0.369041381222E+03    0.10457E-02   -0.31794E-03 24760   0.221E-01    0.369E-01
DAV:  12    -0.369042443412E+03   -0.10622E-02   -0.12382E-03 21480   0.126E-01    0.105E+00
DAV:  13    -0.369043589167E+03   -0.11458E-02   -0.57868E-04 21632   0.112E-01    0.190E+00
DAV:  14    -0.369042639999E+03    0.94917E-03   -0.19227E-04 17592   0.201E-01    0.139E+00
DAV:  15    -0.369041041187E+03    0.15988E-02   -0.46791E-04 18832   0.178E-01    0.139E-01
DAV:  16    -0.369041131557E+03   -0.90370E-04   -0.11283E-04 16312   0.757E-02    0.198E-01
DAV:  17    -0.369041117250E+03    0.14308E-04   -0.27607E-05 10296   0.408E-02    0.183E-01
DAV:  18    -0.369041107536E+03    0.97135E-05   -0.74520E-06  9584   0.231E-02
   1 F= -.36904111E+03 E0= -.36902559E+03  d E =-.310320E-01

NaGaBr4, as DFT relaxed it:
Pnma; a 13.679, b 7.418, c 7.332, α 90.0, β 90.0, γ 90.0
Na 4c 0.154 0.750 0.548
Ga 4c 0.899 0.750 0.702
Br 4c 0.038 0.750 0.884
Br 4c 0.948 0.750 0.395
Br 8d 0.299 0.500 0.735
Na has 6 Br at 2.93–3.04 Å; Ga has 4 Br at 2.32–2.35 Å.

The relaxation of NaGaBr4 on the coarser k-mesh, printed by the script:
step   energy/eV  volume/Å³  force/(eV/Å)  pressure/GPa  cycles
   1  -295.96281    791.128        0.1281        -0.432      21
   2  -296.01134    775.406        0.1365        -0.259      10
   3   -296.0536    758.025        0.0791        -0.112      10
   4  -296.06585    740.705        0.0145          0.06      12
   5  -296.06682    744.003        0.0058         0.012      11

VASP's OSZICAR for NaGaBr4, on the final 3×3×2 k-mesh:
       N       E                     dE             d eps       ncg     rms          rms(c)
DAV:   1    -0.296184670853E+03   -0.29618E+03   -0.47257E+00  2336   0.119E+01    0.548E+00
DAV:   2    -0.296113540471E+03    0.71130E-01   -0.37600E-01  2824   0.644E+00    0.340E+00
DAV:   3    -0.296119092981E+03   -0.55525E-02   -0.17134E-01  3000   0.172E+00    0.249E+00
DAV:   4    -0.296119738426E+03   -0.64545E-03   -0.14752E-02  3576   0.349E-01    0.299E+00
DAV:   5    -0.296117491250E+03    0.22472E-02   -0.97869E-03  3048   0.772E-01    0.239E+00
DAV:   6    -0.296115924859E+03    0.15664E-02   -0.49107E-03  3752   0.188E-01    0.148E+00
DAV:   7    -0.296115664333E+03    0.26053E-03   -0.24450E-04  3176   0.697E-02    0.135E+00
DAV:   8    -0.296114698182E+03    0.96615E-03   -0.52268E-04  2976   0.116E-01    0.829E-01
DAV:   9    -0.296114155213E+03    0.54297E-03   -0.49776E-04  3016   0.762E-02    0.387E-01
DAV:  10    -0.296114381789E+03   -0.22658E-03   -0.43775E-05  2664   0.400E-02    0.535E-01
DAV:  11    -0.296113406643E+03    0.97515E-03   -0.15564E-04  2832   0.839E-02    0.285E-01
DAV:  12    -0.296114026758E+03   -0.62011E-03   -0.49663E-05  2448   0.465E-02    0.259E-01
DAV:  13    -0.296113866419E+03    0.16034E-03   -0.55426E-06  1792   0.155E-02    0.135E-01
DAV:  14    -0.296113769140E+03    0.97279E-04   -0.82104E-06  1792   0.930E-03    0.599E-02
DAV:  15    -0.296113725198E+03    0.43942E-04   -0.32803E-06  1792   0.878E-03    0.261E-02
DAV:  16    -0.296113706160E+03    0.19038E-04   -0.20109E-06  1784   0.729E-03    0.127E-02
DAV:  17    -0.296113701017E+03    0.51434E-05   -0.12812E-06  1752   0.736E-03
   1 F= -.29611370E+03 E0= -.29611370E+03  d E =-.504175E-13

The lowest states of the two searches for Ga7Cu8Br15, in the potential:
group  atoms  Å³/atom  meV/atom
P1        60    25.79       0.0
P1        60    25.62       1.5
P1        60    25.67       2.5
P1        60    25.75       3.7
P1        60    25.66       4.0
P1        60    25.71       4.1
P1        30    27.36      20.8
P1        60    26.25      22.1
P1        60    26.42      22.2
P1        60    25.88      22.7
P1        30    25.43      23.2
P1        60    26.67      23.3

The lowest of them:
P1; a 6.541, b 16.090, c 16.296, α 115.4, β 91.4, γ 91.8
Ga 0.918 0.455 0.434
Ga 0.895 0.568 0.018
Ga 0.010 0.003 0.572
Ga 0.514 0.420 0.989
Ga 0.504 0.536 0.572
Ga 0.398 0.989 0.430
Ga 0.393 0.219 0.104
Ga 0.494 0.861 0.122
Ga 0.491 0.896 0.776
Ga 0.014 0.767 0.897
Ga 0.923 0.124 0.879
Ga 0.914 0.091 0.225
Ga 0.415 0.318 0.702
Ga 0.005 0.675 0.306
Cu 0.998 0.456 0.072
Cu 0.921 0.902 0.411
Cu 0.022 0.611 0.553
Cu 0.409 0.514 0.418
Cu 0.464 0.921 0.535
Cu 0.432 0.578 0.098
Cu 0.409 0.532 0.934
Cu 0.487 0.089 0.590
Cu 0.398 0.380 0.454
Cu 0.013 0.477 0.587
Cu 0.946 0.070 0.466
Cu 0.976 0.410 0.909
Cu 0.948 0.988 0.001
Cu 0.460 0.997 0.999
Cu 0.669 0.667 0.469
Cu 0.747 0.326 0.536
Br 0.742 0.193 0.568
Br 0.701 0.473 0.670
Br 0.681 0.300 0.850
Br 0.206 0.142 0.695
Br 0.161 0.458 0.810
Br 0.180 0.334 0.544
Br 0.666 0.798 0.433
Br 0.720 0.519 0.336
Br 0.728 0.687 0.158
Br 0.202 0.850 0.306
Br 0.247 0.530 0.197
Br 0.241 0.657 0.462
Br 0.178 0.888 0.611
Br 0.185 0.377 0.318
Br 0.215 0.674 0.039
Br 0.702 0.974 0.326
Br 0.700 0.373 0.097
Br 0.721 0.694 0.627
Br 0.231 0.104 0.390
Br 0.236 0.614 0.688
Br 0.193 0.313 0.968
Br 0.707 0.017 0.675
Br 0.708 0.615 0.911
Br 0.699 0.297 0.378
Br 0.458 0.833 0.925
Br 0.452 0.086 0.913
Br 0.460 0.065 0.160
Br 0.949 0.153 0.075
Br 0.957 0.901 0.087
Br 0.949 0.920 0.840
Ga has 3 to 7 Br at 2.48–3.61 Å (uncounted ones from 3.53); Cu has 3 or 4 Br at 2.38–2.83 Å; Cu–Cu contacts of 2.44–2.46 Å; Ga–Cu contacts of 2.43–2.49 Å.

The lowest states of the two searches for GaBr, in the potential:
group  atoms  Å³/atom  meV/atom
C2/c       8    26.47       0.0
C2/c       8    26.45       0.0
P-1       24    26.67      12.5
Cm        12    29.80      17.1
P1        12    29.79      17.1
Cmcm       4    28.88      17.6
Cmcm       4    28.88      17.6
Cmce       8    27.69      18.2
Cmce       8    27.71      18.2
C2/m       8    28.65      23.0
P1        24    26.85      28.0
P1        32    27.15      29.1

The lowest of them:
C2/c; a 10.677, b 5.208, c 8.252, α 90.0, β 112.6, γ 90.0
Ga 8f 0.000 0.176 0.600
Br 8f 0.677 0.997 0.089
Ga has 2 Br at 2.55–2.57 Å.

The lowest states of the two searches for GaCu2Br3, in the potential:
group  atoms  Å³/atom  meV/atom
P1        12    22.93       0.0
P1        24    22.89       1.4
P1        12    22.79       1.7
Pnma      24    25.08       1.9
Cm         6    22.74       3.6
Cm         6    22.74       3.6
P1        18    23.00       4.4
C2/m      12    23.72       4.4
C2/m      12    23.72       4.4
Pm        24    25.28       7.0
P1        24    25.06       7.8
Pm        24    23.82       8.6

The lowest of them:
P1; a 5.130, b 6.181, c 9.758, α 84.8, β 75.2, γ 66.9
Ga 0.389 0.675 0.088
Ga 0.364 0.283 0.607
Cu 0.498 0.586 0.672
Cu 0.719 0.534 0.255
Cu 0.559 0.952 0.175
Cu 0.205 0.819 0.347
Br 0.940 0.552 0.458
Br 0.226 0.344 0.093
Br 0.738 0.557 0.856
Br 0.995 0.939 0.987
Br 0.167 0.955 0.597
Br 0.705 0.141 0.341
Ga has 3 Br at 2.42–2.82 Å; Cu has 3 Br at 2.38–2.61 Å; Cu–Cu contacts of 2.48–2.50 Å; Ga–Cu contacts of 2.42–2.50 Å.

The lowest of them:
P21; a 6.268, b 13.498, c 7.506, α 90.0, β 100.8, γ 90.0
Ga 2a 0.693 0.178 0.804
Ga 2a 0.214 0.742 0.575
Ga 2a 0.258 0.407 0.837
Ga 2a 0.166 0.391 0.148
Cu 2a 0.351 0.262 0.673
Cu 2a 0.366 0.864 0.174
Br 2a 0.753 0.737 0.653
Br 2a 0.104 0.171 0.846
Br 2a 0.329 0.511 0.386
Br 2a 0.662 0.099 0.109
Br 2a 0.763 0.397 0.153
Br 2a 0.118 0.943 0.339
Ga has 2 to 5 Br at 2.49–3.32 Å (uncounted ones from 3.33); Cu has 2 Br at 2.40–2.52 Å; Cu–Cu contacts of 2.37 Å; Ga–Cu contacts of 2.44–2.46 Å.

The lowest states of the two searches for GaCuBr3, in the potential:
group  atoms  Å³/atom  meV/atom
P-1       20    27.80       0.0
P-1       20    27.59       3.4
P21       20    28.20       4.2
P1        20    27.81       6.9
P1        20    27.78       7.2
P21       20    28.16       7.8
P21       20    28.16       7.8
P1        20    27.82      10.1
P21       20    27.67      11.0
P1        20    27.62      11.2
P-1       10    27.59      11.4
P1        20    28.19      11.5

The lowest of them:
P-1; a 6.510, b 7.918, c 11.151, α 78.9, β 89.7, γ 80.4
Ga 2i 0.877 0.144 0.766
Ga 2i 0.935 0.849 0.736
Cu 2i 0.323 0.148 0.978
Cu 2i 0.382 0.857 0.521
Br 2i 0.283 0.838 0.036
Br 2i 0.712 0.278 0.275
Br 2i 0.783 0.835 0.537
Br 2i 0.824 0.725 0.226
Br 2i 0.659 0.345 0.615
Br 2i 0.209 0.350 0.114
Ga has 3 Br at 2.36–2.46 Å; Cu has 4 Br at 2.43–2.59 Å.

The lowest states of the two searches for GaCu4, in the potential:
group  atoms  Å³/atom  meV/atom
Pmm2      20    12.13       0.0
Pnma      20    12.13       0.0
Pnma      20    12.13       0.0
C2/c      10    12.13       0.1
C2/c      10    12.13       0.1
P21/m     10    12.13       0.2
P21/m     10    12.13       0.2
Pmm2      20    12.13       0.3
Pmm2      20    12.13       0.3
P1        15    12.14       1.3
P1        15    12.14       1.3
I4/m       5    12.14       2.8

The lowest of them:
Pmm2; a 4.214, b 12.918, c 4.457, α 90.0, β 90.0, γ 90.0
Ga 1d 0.500 0.500 0.672
Ga 2h 0.500 0.203 0.171
Ga 1a 0.000 0.000 0.829
Cu 2g 0.000 0.699 0.336
Cu 2h 0.500 0.100 0.665
Cu 2h 0.500 0.599 0.172
Cu 2g 0.000 0.100 0.333
Cu 2g 0.000 0.600 0.837
Cu 2h 0.500 0.301 0.671
Cu 2g 0.000 0.798 0.833
Cu 1c 0.500 0.000 0.166
Cu 1b 0.000 0.500 0.336
Ga has 12 neighbours at 2.56–2.62 Å; Cu has 12 neighbours at 2.56–2.62 Å.
